# Thermodynamic integration for S81: NaB4SbF16

Its self-consistent runs, the preliminary ones and those for corrections included. Energies and band edges depend on the cutoff and k-points, and different programs and functionals share no zero
| Program | Functional | Cutoff (eV) | Cell | Å³/atom | k-points | Energy (eV) | Pressure (GPa) | Largest force (eV/Å) |
| --- | --- | --- | --- | --- | --- | --- | --- | --- |
| VASP | r2scan+rvv10 | 600 | Na2Sb2B8F32 | 12.118 | 14 | −336.06446 | 0.007 | 0.0315 |
| VASP | r2scan+rvv10 | 600 | Na2Sb2B8F32 | 17.539 | 6 | −330.59269 | −1.043 | 3.1850 |
| VASP | r2scan+rvv10 | 600 | Na4Sb4B16F64 | 14.839 | 3 | −661.99975 | −0.857 | 5.2614 |
| VASP | r2scan+rvv10 | 600 | Na4Sb4B16F64 | 22.039 | 3 | −658.01604 | 0.079 | 5.6048 |
| VASP | r2scan+rvv10 | 600 | Na4Sb4B16F64 | 12.466 | 3 | −670.29124 | 0.797 | 2.1590 |
| VASP | r2scan+rvv10 | 600 | Na2Sb2B8F32 | 12.521 | 6 | −333.54617 | 0.851 | 3.0762 |
| VASP | r2scan+rvv10 | 600 | Na4Sb4B16F64 | 18.400 | 3 | −659.95021 | −1.468 | 4.2915 |
| VASP | r2scan+rvv10 | 600 | Na4Sb4B16F64 | 14.706 | 3 | −663.00617 | −1.213 | 3.2642 |
| VASP | r2scan+rvv10 | 600 | Na4Sb4B16F64 | 13.254 | 3 | −666.50463 | 0.296 | 3.9997 |
| VASP | r2scan+rvv10 | 600 | Na2Sb2B8F32 | 17.068 | 6 | −330.44443 | −1.227 | 4.1772 |
| VASP | r2scan+rvv10 | 600 | Na4Sb4B16F64 | 13.238 | 3 | −668.00606 | −0.200 | 2.9153 |
| VASP | r2scan+rvv10 | 600 | Na4Sb4B16F64 | 12.633 | 3 | −669.98373 | 0.174 | 1.5236 |
| VASP | r2scan+rvv10 | 600 | Na4Sb4B16F64 | 12.133 | 3 | −668.94153 | 1.015 | 2.4292 |
| VASP | r2scan+rvv10 | 600 | Na2Sb2B8F32 | 13.430 | 6 | −333.03702 | −1.152 | 4.5575 |
